# Thermodynamic integration for F2-1: ZrTa2In3F23

Its self-consistent runs, the preliminary ones and those for corrections included. Energies and band edges depend on the cutoff and k-points, and different programs and functionals share no zero
| Program | Functional | Cutoff (eV) | Cell | Å³/atom | k-points | Energy (eV) | Pressure (GPa) | Largest force (eV/Å) |
| --- | --- | --- | --- | --- | --- | --- | --- | --- |
| VASP | r2scan+rvv10 | 600 | In6Zr2Ta4F46 | 13.763 | 10 | −705.40605 | −0.068 | 0.0806 |
| VASP | r2scan+rvv10 | 600 | In12Zr4Ta8F92 | 15.018 | 3 | −1387.97712 | −0.694 | 3.9115 |
| VASP | r2scan+rvv10 | 600 | In12Zr4Ta8F92 | 15.723 | 3 | −1392.77629 | −1.908 | 7.9211 |
| VASP | r2scan+rvv10 | 600 | In12Zr4Ta8F92 | 15.910 | 3 | −1374.84220 | −2.711 | 5.8983 |
| VASP | r2scan+rvv10 | 600 | In12Zr4Ta8F92 | 13.940 | 3 | −1407.08380 | −0.234 | 2.2271 |
| VASP | r2scan+rvv10 | 600 | In12Zr4Ta8F92 | 16.674 | 3 | −1374.54890 | −0.833 | 7.3829 |
| VASP | r2scan+rvv10 | 600 | In12Zr4Ta8F92 | 15.780 | 3 | −1382.26167 | −2.908 | 6.9420 |
| VASP | r2scan+rvv10 | 600 | In12Zr4Ta8F92 | 15.203 | 3 | −1394.24602 | −1.987 | 6.5315 |
| VASP | r2scan+rvv10 | 600 | In12Zr4Ta8F92 | 14.789 | 3 | −1398.91842 | −0.430 | 4.9257 |
| VASP | r2scan+rvv10 | 600 | In12Zr4Ta8F92 | 16.277 | 3 | −1385.58541 | −1.189 | 9.3312 |
| VASP | r2scan+rvv10 | 600 | In12Zr4Ta8F92 | 14.955 | 3 | −1400.16951 | 0.268 | 4.9486 |
| VASP | r2scan+rvv10 | 600 | In12Zr4Ta8F92 | 14.268 | 3 | −1405.61531 | −0.372 | 2.3601 |
| VASP | r2scan+rvv10 | 600 | In12Zr4Ta8F92 | 14.437 | 3 | −1401.95717 | −0.917 | 5.1531 |
| VASP | r2scan+rvv10 | 600 | In12Zr4Ta8F92 | 17.211 | 3 | −1367.51885 | −0.912 | 7.5978 |
